# Optical properties: LiInAgAuI6, polymorph F2

The nominal charges in LiInAgAuI6 are Li +1, In +3, Ag +1, Au +1 and I -1.

Optical properties of LiInAgAuI6 in polymorph F2
Structure: F2-6 (P1), 40 atoms, standing for 87% of the weight at 300 K
That share includes any other orderings that were assigned to it
Method: independent electrons in r²SCAN+rVV10, shifted by 0.64 eV to HSE06's gap
Left out: excitons, local fields (not in the ±; a field response has them), transitions that need a phonon, spin–orbit coupling in the spectrum, bands over 24 eV up
Not converged: absorption just above the edge, and so its onset and a film's efficiency


VASP, diagonal of the static dielectric tensor before the shift (principal values and birefringence use the whole tensor)
     E(ev)        X           Y           Z
    0.000000    4.645997    4.753322    4.799960

VASP, HSE06's levels at the band edges (eV)
 k-point     3 :       0.0000    0.5000    0.0000
  band No.  band energies     occupation
    191       1.0756      2.00000
    192       1.1501      2.00000
    193       4.4392      0.00000
    194       4.4575      0.00000
 k-point     1 :       0.0000    0.0000    0.0000
  band No.  band energies     occupation
    191       1.0939      2.00000
    192       1.1380      2.00000
    193       4.1419      0.00000
    194       4.4727      0.00000

Direct transitions in r²SCAN+rVV10, with oscillator strengths f along x, y, z
lowest: 2.383 eV at Γ, (I p 58%, Ag d 23% and Au d 14%) → (In s 43%, I p 36% and I s 13%), f = 0.0693, 0.0040, 0.2199

First and highest prominent peaks of the mean ε₂ below 13 eV
6.64 eV: 7.26, I p → I p 18% and I p → In p 14%

Colour of daylight after 10 µm (CIELAB)
after the shift: L* 100, a* 0, b* 1
with no shift: L* 94, a* -7, b* 140

Values (± is the change between k-meshes, and at least the last digit)
Gap in r²SCAN+rVV10 (eV): 2.35
Gap in HSE06 (eV): 2.99 ± 0.01
Least direct gap after the shift (eV): 3.03 ± 0.01
Gap in HSE06 with r²SCAN's spin–orbit change (eV): 2.84 ± 0.01
Mean electronic permittivity after the shift: 4.37 ± 0.01
Most that the missing bands could add to it, by the sum rule: 0.20
Mean permittivity with no shift: 4.73
Mean index at 589 nm: 2.197 ± 0.004
Birefringence at 589 nm without local fields: 0.087 ± 0.009
Abbe number: 13 ± 1
Energy at which absorption first reaches 1 per µm (eV): 3.13 ± 0.02
Absorption 0.5 eV above the least direct gap (1/µm): 10.9 ± 0.7
Exciton's radius in the hydrogen model (Å): 4.6 (under the model's least radius, 8; binding: no value)
Ideal solar efficiency of a 500 nm film (%): 3.3 ± 0.1
Solar limit of a perfect absorber with the same gap (%): 4.7 ± 0.1



Wall time and hardware
Rough PBE steps, only to start the orbitals (for the spectrum), in VASP at 600 eV, 40 atoms of F2-6 (P1), 8 k-points, 240 bands: 532 s on 60 CPU cores (AMD EPYC)
r²SCAN+rVV10, self-consistent (for the spectrum), in VASP at 600 eV, 40 atoms of F2-6 (P1), 8 k-points, 240 bands: 618 s on 60 CPU cores (AMD EPYC)
r²SCAN+rVV10, dielectric function at the held density (for the spectrum), in VASP at 600 eV, 40 atoms of F2-6 (P1), 2 k-points, 600 bands: 296 s on 60 CPU cores (AMD EPYC)
r²SCAN+rVV10, dielectric function at the held density (for the spectrum), in VASP at 600 eV, 40 atoms of F2-6 (P1), 9 k-points, 600 bands: 1209 s on 60 CPU cores (AMD EPYC)
r²SCAN+rVV10, dipoles at single k-points at the held density (for the spectrum), in VASP at 600 eV, 40 atoms of F2-6 (P1), 3 k-points, 240 bands: 553 s on 60 CPU cores (AMD EPYC)
Rough PBE steps, only to start the orbitals (for HSE06's gap), in VASP at 500 eV, 40 atoms of F2-6 (P1), 4 k-points, 240 bands: 297 s on 30 CPU cores (AMD EPYC)
r²SCAN, self-consistent (for HSE06's gap), in VASP at 500 eV, 40 atoms of F2-6 (P1), 4 k-points, 240 bands: 329 s on 30 CPU cores (AMD EPYC)
r²SCAN, continued with the band edges' points (for HSE06's gap), in VASP at 500 eV, 40 atoms of F2-6 (P1), 4 k-points, 240 bands: 209 s on 30 CPU cores (AMD EPYC)
HSE06, self-consistent from converged r²SCAN orbitals (for HSE06's gap), in VASP at 500 eV, 40 atoms of F2-6 (P1), 4 k-points, 225 bands: 1393 s on 30 CPU cores (AMD EPYC)
Rough PBE steps, only to start the orbitals (for the error bar of HSE06's gap), in VASP at 500 eV, 40 atoms of F2-6 (P1), 1 k-point, 240 bands: 38 s on 30 CPU cores (AMD EPYC)
r²SCAN, self-consistent (for the error bar of HSE06's gap), in VASP at 500 eV, 40 atoms of F2-6 (P1), 1 k-point, 240 bands: 43 s on 30 CPU cores (AMD EPYC)
r²SCAN, continued with the band edges' points (for the error bar of HSE06's gap), in VASP at 500 eV, 40 atoms of F2-6 (P1), 2 k-points, 240 bands: 97 s on 30 CPU cores (AMD EPYC)
HSE06, self-consistent from converged r²SCAN orbitals (for the error bar of HSE06's gap), in VASP at 500 eV, 40 atoms of F2-6 (P1), 2 k-points, 210 bands: 180 s on 30 CPU cores (AMD EPYC)
Rough PBE steps, only to start the orbitals (for the spin–orbit change), in VASP at 500 eV, 40 atoms of F2-6 (P1), 1 k-point, 240 bands: 79 s on 60 CPU cores (AMD EPYC)
r²SCAN, self-consistent (for the spin–orbit change), in VASP at 500 eV, 40 atoms of F2-6 (P1), 1 k-point, 240 bands: 80 s on 60 CPU cores (AMD EPYC)
r²SCAN, continued with the band edges' points (for the spin–orbit change), in VASP at 500 eV, 40 atoms of F2-6 (P1), 2 k-points, 240 bands: 171 s on 60 CPU cores (AMD EPYC)
Rough PBE steps, only to start the orbitals of spinors (for the spin–orbit change), in VASP at 500 eV, 40 atoms of F2-6 (P1), 1 k-point, 465 bands: 229 s on 60 CPU cores (AMD EPYC)
r²SCAN with spin–orbit coupling, self-consistent (for the spin–orbit change), in VASP at 500 eV, 40 atoms of F2-6 (P1), 1 k-point, 465 bands: 289 s on 60 CPU cores (AMD EPYC)
r²SCAN with spin–orbit coupling, continued with the band edges' points (for the spin–orbit change), in VASP at 500 eV, 40 atoms of F2-6 (P1), 2 k-points, 465 bands: 428 s on 60 CPU cores (AMD EPYC)

Further known sources of error: the limited number of empty bands.
